# More states and competing phases in DFT: LiErAlPbBr9

DFT here is VASP in r²SCAN+rVV10.

S17, as DFT relaxed it:
P1; a 10.982, b 12.595, c 12.910, α 103.3, β 97.2, γ 104.1
Li 0.613 0.543 0.041
Li 0.049 0.484 0.157
Li 0.946 0.001 0.387
Li 0.244 0.061 0.665
Er 0.936 0.734 0.106
Er 0.067 0.250 0.929
Er 0.916 0.231 0.608
Er 0.067 0.747 0.430
Al 0.487 0.513 0.302
Al 0.504 0.477 0.736
Al 0.497 0.016 0.803
Al 0.505 0.975 0.244
Pb 0.211 0.485 0.528
Pb 0.779 0.500 0.517
Pb 0.217 0.989 0.029
Pb 0.779 0.003 0.017
Br 0.830 0.507 0.066
Br 0.947 0.248 0.105
Br 0.482 0.611 0.174
Br 0.275 0.414 0.296
Br 0.582 0.138 0.975
Br 0.009 0.474 0.666
Br 0.705 0.747 0.009
Br 0.839 0.250 0.807
Br 0.501 0.386 0.872
Br 0.716 0.569 0.741
Br 0.379 0.601 0.764
Br 0.982 0.505 0.364
Br 0.292 0.230 0.026
Br 0.154 0.716 0.230
Br 0.424 0.857 0.067
Br 0.155 0.475 0.992
Br 0.613 0.392 0.268
Br 0.056 0.741 0.939
Br 0.837 0.005 0.549
Br 0.945 0.746 0.598
Br 0.487 0.106 0.668
Br 0.280 0.927 0.795
Br 0.572 0.632 0.475
Br 0.012 0.976 0.173
Br 0.698 0.254 0.507
Br 0.846 0.765 0.306
Br 0.498 0.889 0.378
Br 0.720 0.066 0.246
Br 0.386 0.105 0.262
Br 0.982 0.008 0.875
Br 0.288 0.728 0.532
Br 0.155 0.232 0.731
Br 0.415 0.350 0.567
Br 0.167 0.975 0.466
Br 0.616 0.889 0.776
Br 0.043 0.231 0.437
Li has 4 or 5 Br at 2.49–2.91 Å (and the next at 3.27); Er has 6 Br at 2.65–2.89 Å; Al has 4 Br at 2.25–2.36 Å; Pb has 7 Br at 2.96–3.29 Å (and the next at 4.09).

The relaxation of S17 on the coarser k-mesh, printed by the script:
step   energy/eV  volume/Å³  force/(eV/Å)  pressure/GPa  cycles
   1  -950.52988   1634.244        0.1414         0.413       8
   2  -950.53514   1667.139        0.1394         0.151      11
   3  -950.57849   1654.359        0.0238         0.008      10

VASP's OSZICAR for S17, on the final 3×2×2 k-mesh:
       N       E                     dE             d eps       ncg     rms          rms(c)
DAV:   1    -0.950643588070E+03   -0.95064E+03   -0.89010E+00  6368   0.119E+01    0.424E+00
DAV:   2    -0.950621622959E+03    0.21965E-01   -0.61220E-01  7840   0.457E+00    0.290E+00
DAV:   3    -0.950618444083E+03    0.31789E-02   -0.22686E-01  7488   0.164E+00    0.896E-01
DAV:   4    -0.950615033766E+03    0.34103E-02   -0.33330E-02  7584   0.814E-01    0.481E-01
DAV:   5    -0.950615323132E+03   -0.28937E-03   -0.68377E-03  7840   0.281E-01    0.120E-01
DAV:   6    -0.950615229363E+03    0.93770E-04   -0.91391E-04  7456   0.136E-01    0.894E-02
DAV:   7    -0.950615266392E+03   -0.37029E-04   -0.10362E-04  4344   0.485E-02    0.226E-02
DAV:   8    -0.950615279472E+03   -0.13080E-04   -0.80280E-05  3976   0.444E-02
   1 F= -.95061528E+03 E0= -.95061528E+03  d E =-.855133-133

S18, as DFT relaxed it:
P1; a 9.927, b 11.041, c 15.767, α 107.6, β 90.6, γ 94.4
Li 0.556 0.766 0.147
Li 0.343 0.074 0.323
Li 0.633 0.973 0.692
Li 0.344 0.064 0.820
Er 0.337 0.099 0.097
Er 0.648 0.950 0.425
Er 0.336 0.100 0.593
Er 0.647 0.945 0.924
Al 0.744 0.519 0.103
Al 0.240 0.515 0.409
Al 0.742 0.528 0.606
Al 0.233 0.514 0.907
Pb 0.006 0.800 0.003
Pb 0.976 0.239 0.007
Pb 0.006 0.794 0.506
Pb 0.972 0.246 0.507
Br 0.506 0.181 0.236
Br 0.821 0.069 0.340
Br 0.518 0.527 0.128
Br 0.824 0.737 0.150
Br 0.805 0.444 0.459
Br 0.159 0.007 0.441
Br 0.211 0.316 0.132
Br 0.513 0.177 0.479
Br 0.461 0.522 0.382
Br 0.150 0.301 0.363
Br 0.125 0.629 0.333
Br 0.825 0.034 0.074
Br 0.768 0.729 0.383
Br 0.456 0.861 0.032
Br 0.171 0.599 0.055
Br 0.453 0.856 0.293
Br 0.844 0.404 0.182
Br 0.160 0.977 0.181
Br 0.509 0.183 0.736
Br 0.818 0.060 0.833
Br 0.519 0.528 0.629
Br 0.837 0.741 0.655
Br 0.799 0.434 0.956
Br 0.160 0.008 0.940
Br 0.213 0.318 0.633
Br 0.513 0.172 0.979
Br 0.456 0.516 0.884
Br 0.141 0.301 0.860
Br 0.128 0.634 0.832
Br 0.823 0.036 0.578
Br 0.765 0.722 0.884
Br 0.470 0.872 0.541
Br 0.180 0.603 0.557
Br 0.472 0.859 0.783
Br 0.846 0.408 0.682
Br 0.163 0.979 0.682
Li has 4 or 5 Br at 2.48–2.89 Å (and the next at 3.19); Er has 6 Br at 2.63–2.90 Å; Al has 4 Br at 2.24–2.36 Å; Pb has 7 Br at 2.93–3.27 Å.

The relaxation of S18 on the coarser k-mesh, printed by the script:
step   energy/eV  volume/Å³  force/(eV/Å)  pressure/GPa  cycles
   1  -950.57554    1624.74        0.1513         0.403      10
   2   -950.5779   1657.442        0.1503         0.126      11
   3  -950.61889   1641.797        0.0173         0.021      10

VASP's OSZICAR for S18, on the final 3×2×2 k-mesh:
       N       E                     dE             d eps       ncg     rms          rms(c)
DAV:   1    -0.950679276581E+03   -0.95068E+03   -0.89219E+00  6378   0.120E+01    0.426E+00
DAV:   2    -0.950655684333E+03    0.23592E-01   -0.60267E-01  7872   0.441E+00    0.295E+00
DAV:   3    -0.950650402631E+03    0.52817E-02   -0.23439E-01  7563   0.165E+00    0.857E-01
DAV:   4    -0.950645585948E+03    0.48167E-02   -0.37153E-02  7665   0.784E-01    0.486E-01
DAV:   5    -0.950645685201E+03   -0.99252E-04   -0.70373E-03  7773   0.271E-01    0.132E-01
DAV:   6    -0.950645578441E+03    0.10676E-03   -0.10406E-03  7584   0.136E-01    0.101E-01
DAV:   7    -0.950645596625E+03   -0.18184E-04   -0.26135E-04  6090   0.534E-02    0.164E-02
DAV:   8    -0.950645604581E+03   -0.79556E-05   -0.16410E-05  3390   0.269E-02
   1 F= -.95064560E+03 E0= -.95064560E+03  d E =-.165032E-15

S20, as DFT relaxed it:
P1; a 11.018, b 12.618, c 12.845, α 103.1, β 96.9, γ 103.8
Li 0.606 0.467 0.066
Li 0.045 0.484 0.143
Li 0.623 0.039 0.514
Li 0.239 0.054 0.653
Er 0.927 0.735 0.098
Er 0.069 0.253 0.921
Er 0.930 0.228 0.596
Er 0.065 0.750 0.418
Al 0.487 0.513 0.289
Al 0.507 0.478 0.731
Al 0.498 0.010 0.795
Al 0.502 0.974 0.222
Pb 0.210 0.481 0.517
Pb 0.789 0.508 0.515
Pb 0.205 0.983 0.017
Pb 0.789 0.999 0.008
Br 0.834 0.506 0.043
Br 0.951 0.252 0.097
Br 0.488 0.604 0.154
Br 0.278 0.417 0.286
Br 0.580 0.133 0.965
Br 0.007 0.472 0.658
Br 0.705 0.756 0.999
Br 0.845 0.252 0.795
Br 0.502 0.379 0.862
Br 0.718 0.571 0.736
Br 0.380 0.599 0.758
Br 0.983 0.506 0.357
Br 0.291 0.227 0.017
Br 0.149 0.715 0.217
Br 0.417 0.852 0.051
Br 0.160 0.476 0.981
Br 0.610 0.388 0.248
Br 0.051 0.740 0.928
Br 0.832 0.004 0.549
Br 0.943 0.742 0.591
Br 0.489 0.106 0.660
Br 0.281 0.924 0.783
Br 0.576 0.631 0.462
Br 0.011 0.976 0.163
Br 0.704 0.246 0.497
Br 0.840 0.750 0.295
Br 0.492 0.880 0.356
Br 0.715 0.064 0.232
Br 0.383 0.102 0.252
Br 0.986 0.010 0.861
Br 0.285 0.727 0.518
Br 0.162 0.231 0.721
Br 0.425 0.355 0.559
Br 0.162 0.974 0.459
Br 0.616 0.885 0.761
Br 0.056 0.238 0.428
Li has 4 or 5 Br at 2.42–2.88 Å (and the next at 3.36); Er has 6 Br at 2.64–2.89 Å; Al has 4 Br at 2.28–2.35 Å; Pb has 6 or 7 Br at 2.91–3.30 Å (and the next at 3.54).

The relaxation of S20 on the coarser k-mesh, printed by the script:
step   energy/eV  volume/Å³  force/(eV/Å)  pressure/GPa  cycles
   1  -950.44758   1640.092        0.1908         0.406       8
   2  -950.45176   1673.101        0.1899         0.137      11
   3  -950.49827   1659.492        0.0229         0.006      10

VASP's OSZICAR for S20, on the final 2×2×2 k-mesh:
       N       E                     dE             d eps       ncg     rms          rms(c)
DAV:   1    -0.950563010853E+03   -0.95056E+03   -0.88626E+00  6342   0.119E+01    0.425E+00
DAV:   2    -0.950541734997E+03    0.21276E-01   -0.59668E-01  7854   0.442E+00    0.292E+00
DAV:   3    -0.950538359107E+03    0.33759E-02   -0.22299E-01  7566   0.162E+00    0.856E-01
DAV:   4    -0.950534602059E+03    0.37570E-02   -0.32451E-02  7728   0.751E-01    0.498E-01
DAV:   5    -0.950534972030E+03   -0.36997E-03   -0.68110E-03  7809   0.263E-01    0.132E-01
DAV:   6    -0.950534817055E+03    0.15497E-03   -0.10215E-03  7584   0.136E-01    0.989E-02
DAV:   7    -0.950534847324E+03   -0.30269E-04   -0.10785E-04  4659   0.489E-02    0.236E-02
DAV:   8    -0.950534849526E+03   -0.22018E-05   -0.35949E-05  3516   0.390E-02
   1 F= -.95053485E+03 E0= -.95053485E+03  d E =-.361000E-18

S25, as DFT relaxed it:
P1; a 10.113, b 10.326, c 16.071, α 102.5, β 92.4, γ 92.8
Li 0.834 0.683 0.271
Li 0.546 0.499 0.360
Li 0.095 0.580 0.381
Li 0.063 0.022 0.364
Er 0.263 0.349 0.482
Er 0.938 0.232 0.600
Er 0.752 0.874 0.481
Er 0.441 0.727 0.598
Al 0.013 0.468 0.099
Al 0.983 0.774 0.867
Al 0.506 0.966 0.102
Al 0.484 0.272 0.868
Pb 0.171 0.835 0.146
Pb 0.813 0.428 0.831
Pb 0.665 0.315 0.154
Pb 0.317 0.926 0.830
Br 0.595 0.580 0.222
Br 0.568 0.446 0.975
Br 0.758 0.737 0.871
Br 0.911 0.171 0.756
Br 0.951 0.415 0.227
Br 0.010 0.970 0.537
Br 0.836 0.622 0.426
Br 0.990 0.287 0.440
Br 0.184 0.622 0.541
Br 0.118 0.769 0.308
Br 0.199 0.320 0.645
Br 0.089 0.583 0.880
Br 0.236 0.507 0.099
Br 0.853 0.479 0.663
Br 0.286 0.427 0.332
Br 0.044 0.827 0.741
Br 0.896 0.658 0.093
Br 0.925 0.295 0.993
Br 0.079 0.078 0.217
Br 0.067 0.949 0.974
Br 0.259 0.234 0.870
Br 0.413 0.667 0.754
Br 0.444 0.912 0.227
Br 0.517 0.465 0.535
Br 0.313 0.098 0.432
Br 0.488 0.777 0.437
Br 0.685 0.135 0.539
Br 0.633 0.268 0.313
Br 0.701 0.817 0.640
Br 0.591 0.079 0.877
Br 0.731 0.000 0.098
Br 0.353 0.974 0.660
Br 0.791 0.928 0.326
Br 0.545 0.326 0.742
Br 0.397 0.156 0.090
Br 0.421 0.794 0.992
Li has 5 or 6 Br at 2.49–3.02 Å (and the next at 3.19); Er has 6 Br at 2.62–2.93 Å; Al has 4 Br at 2.27–2.35 Å; Pb has 4 to 7 Br at 2.74–3.45 Å.

The relaxation of S25 on the coarser k-mesh, printed by the script:
step   energy/eV  volume/Å³  force/(eV/Å)  pressure/GPa  cycles
   1  -950.42336   1622.639        0.2667         0.385      11
   2  -950.41698   1655.299        0.2651         0.138      10
   3  -950.46783   1633.819        0.0215         0.021      10

VASP's OSZICAR for S25, on the final 3×3×2 k-mesh:
       N       E                     dE             d eps       ncg     rms          rms(c)
DAV:   1    -0.950491662020E+03   -0.95049E+03   -0.88494E+00  7800   0.118E+01    0.412E+00
DAV:   2    -0.950476623297E+03    0.15039E-01   -0.66825E-01  9792   0.473E+00    0.293E+00
DAV:   3    -0.950472858232E+03    0.37651E-02   -0.23926E-01  9776   0.172E+00    0.829E-01
DAV:   4    -0.950468517367E+03    0.43409E-02   -0.35903E-02  9424   0.817E-01    0.513E-01
DAV:   5    -0.950468751752E+03   -0.23438E-03   -0.81275E-03  9800   0.287E-01    0.124E-01
DAV:   6    -0.950468628797E+03    0.12296E-03   -0.12623E-03  9408   0.154E-01    0.103E-01
DAV:   7    -0.950468661334E+03   -0.32538E-04   -0.21645E-04  7104   0.530E-02    0.334E-02
DAV:   8    -0.950468683037E+03   -0.21702E-04   -0.42480E-05  4696   0.315E-02    0.105E-02
DAV:   9    -0.950468687258E+03   -0.42215E-05   -0.12681E-05  4192   0.323E-02
   1 F= -.95046869E+03 E0= -.95046869E+03  d E =-.114721E-44

AlBr3, as DFT relaxed it:
C2/m; a 6.329, b 10.957, c 6.544, α 90.0, β 108.2, γ 90.0
Al 4g 0.500 0.333 0.000
Br 4i 0.219 0.000 0.233
Br 8j 0.249 0.177 0.770
Al has 6 Br at 2.50 Å.

The relaxation of AlBr3 on the coarser k-mesh, printed by the script:
step   energy/eV  volume/Å³  force/(eV/Å)  pressure/GPa  cycles
   1  -101.70436    227.678        0.0432        -0.844      10
   2  -101.72201    223.145        0.0426          -0.6      10
   3  -101.73638    215.375        0.0068        -0.054      10
   4  -101.73674    215.507        0.0036         0.015       8

VASP's OSZICAR for AlBr3, on the final 5×5×4 k-mesh:
       N       E                     dE             d eps       ncg     rms          rms(c)
DAV:   1    -0.101777725226E+03   -0.10178E+03   -0.12342E+00  2664   0.642E+00    0.168E+00
DAV:   2    -0.101739800990E+03    0.37924E-01   -0.97588E-02  3104   0.142E+00    0.131E+00
DAV:   3    -0.101738128458E+03    0.16725E-02   -0.44078E-02  3192   0.846E-01    0.865E-01
DAV:   4    -0.101738535980E+03   -0.40752E-03   -0.56082E-03  3128   0.370E-01    0.758E-02
DAV:   5    -0.101738261678E+03    0.27430E-03   -0.70616E-04  3104   0.144E-01    0.230E-02
DAV:   6    -0.101738295085E+03   -0.33407E-04   -0.11045E-04  3512   0.452E-02    0.666E-02
DAV:   7    -0.101738280044E+03    0.15041E-04   -0.77431E-06  2968   0.118E-02    0.314E-02
DAV:   8    -0.101738278187E+03    0.18571E-05   -0.67576E-07  2056   0.404E-03
   1 F= -.10173828E+03 E0= -.10173828E+03  d E =-.663184E-19

Al2PbBr8, as DFT relaxed it:
P-1; a 7.355, b 9.681, c 9.946, α 87.3, β 90.0, γ 90.0
Al 2i 0.256 0.001 0.177
Al 2i 0.256 0.498 0.323
Pb 2i 0.154 0.250 0.750
Br 2i 0.508 0.960 0.309
Br 2i 0.508 0.540 0.191
Br 2i 0.002 0.042 0.309
Br 2i 0.002 0.458 0.191
Br 2i 0.670 0.807 0.959
Br 2i 0.330 0.307 0.459
Br 2i 0.830 0.184 0.948
Br 2i 0.170 0.684 0.448
Al has 4 Br at 2.30–2.33 Å; Pb has 8 Br at 3.13–3.28 Å.

The relaxation of Al2PbBr8 on the coarser k-mesh, printed by the script:
step   energy/eV  volume/Å³  force/(eV/Å)  pressure/GPa  cycles
   1  -373.71253    694.731        0.1327          0.67      10
   2  -373.72362    708.704        0.1251         0.371       9
   3  -373.73949    707.421        0.0127         0.034       9

VASP's OSZICAR for Al2PbBr8, on the final 3×3×3 k-mesh:
       N       E                     dE             d eps       ncg     rms          rms(c)
DAV:   1    -0.373796724291E+03   -0.37380E+03   -0.33038E+00  3176   0.892E+00    0.258E+00
DAV:   2    -0.373766588755E+03    0.30136E-01   -0.32451E-01  4912   0.252E+00    0.206E+00
DAV:   3    -0.373762385042E+03    0.42037E-02   -0.15785E-01  4400   0.129E+00    0.789E-01
DAV:   4    -0.373757557910E+03    0.48271E-02   -0.25901E-02  4088   0.492E-01    0.472E-01
DAV:   5    -0.373758153800E+03   -0.59589E-03   -0.24506E-03  4208   0.181E-01    0.231E-01
DAV:   6    -0.373757945516E+03    0.20828E-03   -0.33093E-04  4088   0.952E-02    0.994E-02
DAV:   7    -0.373758011134E+03   -0.65618E-04   -0.43253E-05  3912   0.221E-02    0.650E-03
DAV:   8    -0.373758004143E+03    0.69910E-05   -0.27960E-06  2008   0.100E-02    0.255E-02
DAV:   9    -0.373758023273E+03   -0.19130E-04   -0.12067E-06  1972   0.916E-03    0.156E-03
DAV:  10    -0.373758022932E+03    0.34086E-06   -0.64981E-07  1920   0.765E-03
   1 F= -.37375802E+03 E0= -.37375802E+03  d E =-.146860-110

LiPb2Br5, as DFT relaxed it:
C2/c; a 16.564, b 6.984, c 7.796, α 90.0, β 95.8, γ 90.0
Li 4d 0.250 0.750 0.000
Pb 8f 0.394 0.269 0.935
Br 8f 0.408 0.127 0.569
Br 8f 0.278 0.573 0.687
Br 4e 0.000 0.075 0.750
Li has 6 Br at 2.70–2.81 Å; Pb has 8 Br at 2.95–3.42 Å.

The relaxation of LiPb2Br5 on the coarser k-mesh, printed by the script:
step   energy/eV  volume/Å³  force/(eV/Å)  pressure/GPa  cycles
   1  -380.73213    437.861        0.0854         1.072       8
   2  -380.75908    446.676        0.0841          0.38      13
   3  -380.77285     448.59        0.0169         0.045      10

VASP's OSZICAR for LiPb2Br5, on the final 4×3×3 k-mesh:
       N       E                     dE             d eps       ncg     rms          rms(c)
DAV:   1    -0.380859835366E+03   -0.38086E+03   -0.28297E+00  4592   0.109E+01    0.238E+00
DAV:   2    -0.380791403507E+03    0.68432E-01   -0.24817E-01  5488   0.293E+00    0.138E+00
DAV:   3    -0.380774767442E+03    0.16636E-01   -0.19175E-01  5320   0.186E+00    0.378E-01
DAV:   4    -0.380771077666E+03    0.36898E-02   -0.15862E-02  5120   0.648E-01    0.272E-01
DAV:   5    -0.380769639370E+03    0.14383E-02   -0.47987E-03  5080   0.477E-01    0.754E-02
DAV:   6    -0.380769517672E+03    0.12170E-03   -0.77574E-04  5480   0.119E-01    0.241E-02
DAV:   7    -0.380769497408E+03    0.20264E-04   -0.97959E-05  5592   0.914E-02    0.878E-03
DAV:   8    -0.380769496837E+03    0.57084E-06   -0.12184E-05  3176   0.147E-02
   1 F= -.38076950E+03 E0= -.38076950E+03  d E =-.159594E-11

LiAl3PbBr12, as DFT relaxed it:
P-1; a 10.223, b 10.225, c 12.595, α 68.4, β 68.2, γ 78.9
Li 2i 0.867 0.131 0.751
Al 2i 0.243 0.530 0.151
Al 2i 0.886 0.115 0.250
Al 2i 0.529 0.243 0.651
Pb 2i 0.417 0.584 0.750
Br 2i 0.876 0.317 0.296
Br 2i 0.946 0.361 0.735
Br 2i 0.440 0.660 0.069
Br 2i 0.316 0.876 0.797
Br 2i 0.362 0.946 0.237
Br 2i 0.178 0.504 0.003
Br 2i 0.080 0.096 0.086
Br 2i 0.660 0.440 0.569
Br 2i 0.095 0.079 0.588
Br 2i 0.698 0.690 0.728
Br 2i 0.503 0.179 0.503
Br 2i 0.690 0.697 0.228
Li has 4 Br at 2.54–2.60 Å; Al has 4 Br at 2.31–2.32 Å; Pb has 8 Br at 3.14–3.23 Å.

The relaxation of LiAl3PbBr12 on the coarser k-mesh, printed by the script:
step   energy/eV  volume/Å³  force/(eV/Å)  pressure/GPa  cycles
   1   -517.0747   1116.061         0.135          0.55       9
   2  -517.08225   1138.519        0.1394         0.345      12
   3  -517.10477   1134.484         0.016        -0.006      10

VASP's OSZICAR for LiAl3PbBr12, on the final 3×3×2 k-mesh:
       N       E                     dE             d eps       ncg     rms          rms(c)
DAV:   1    -0.517156310715E+03   -0.51716E+03   -0.51282E+00  3020   0.850E+00    0.368E+00
DAV:   2    -0.517120335975E+03    0.35975E-01   -0.42293E-01  5008   0.330E+00    0.288E+00
DAV:   3    -0.517119106319E+03    0.12297E-02   -0.19127E-01  3928   0.117E+00    0.468E-01
DAV:   4    -0.517113658974E+03    0.54473E-02   -0.32052E-02  4536   0.539E-01    0.542E-01
DAV:   5    -0.517114105811E+03   -0.44684E-03   -0.38039E-03  4036   0.178E-01    0.108E-01
DAV:   6    -0.517114107692E+03   -0.18805E-05   -0.47597E-04  4496   0.809E-02    0.108E-01
DAV:   7    -0.517114150610E+03   -0.42918E-04   -0.79205E-05  3627   0.262E-02    0.474E-02
DAV:   8    -0.517114165234E+03   -0.14624E-04   -0.56908E-06  2280   0.159E-02    0.225E-02
DAV:   9    -0.517114172763E+03   -0.75290E-05   -0.65797E-06  2011   0.158E-02
   1 F= -.51711417E+03 E0= -.51711417E+03  d E =-.143271E-30

AlPbBr5, as DFT relaxed it:
P-1; a 7.311, b 7.319, c 9.450, α 96.1, β 111.3, γ 91.9
Al 2i 0.109 0.271 0.299
Pb 2i 0.582 0.415 0.222
Br 2i 0.404 0.720 0.068
Br 2i 0.599 0.755 0.500
Br 2i 0.859 0.076 0.302
Br 2i 0.978 0.426 0.688
Br 2i 0.823 0.793 0.921
Al has 4 Br at 2.30–2.33 Å; Pb has 6 Br at 2.86–3.39 Å (and the next at 3.65).

The relaxation of AlPbBr5 on the coarser k-mesh, printed by the script:
step   energy/eV  volume/Å³  force/(eV/Å)  pressure/GPa  cycles
   1  -271.68837    460.202        0.2271         0.671      12
   2  -271.69178    469.465        0.2238         0.435      10
   3  -271.70881     467.13        0.0128          0.02       9

VASP's OSZICAR for AlPbBr5, on the final 3×4×3 k-mesh:
       N       E                     dE             d eps       ncg     rms          rms(c)
DAV:   1    -0.271721819090E+03   -0.27172E+03   -0.21349E+00  3744   0.102E+01    0.180E+00
DAV:   2    -0.271708841512E+03    0.12978E-01   -0.13654E-01  4336   0.202E+00    0.138E+00
DAV:   3    -0.271709234465E+03   -0.39295E-03   -0.58000E-02  4176   0.118E+00    0.710E-01
DAV:   4    -0.271708703582E+03    0.53088E-03   -0.65997E-03  3920   0.371E-01    0.130E-01
DAV:   5    -0.271708785423E+03   -0.81841E-04   -0.66378E-04  4376   0.116E-01    0.288E-02
DAV:   6    -0.271708783997E+03    0.14256E-05   -0.90209E-05  4032   0.509E-02    0.154E-02
DAV:   7    -0.271708796756E+03   -0.12759E-04   -0.19902E-05  3008   0.154E-02    0.474E-03
DAV:   8    -0.271708799105E+03   -0.23489E-05   -0.11369E-06  2072   0.110E-02
   1 F= -.27170880E+03 E0= -.27170880E+03  d E =-.252420E-58

ErAlPbBr8, as DFT relaxed it:
P-1; a 7.044, b 7.130, c 15.164, α 82.9, β 79.7, γ 76.0
Er 2i 0.934 0.248 0.567
Al 2i 0.767 0.230 0.116
Pb 2i 0.679 0.229 0.836
Br 2i 0.488 0.650 0.772
Br 2i 0.598 0.152 0.667
Br 2i 0.980 0.669 0.273
Br 2i 0.265 0.376 0.475
Br 2i 0.833 0.126 0.418
Br 2i 0.768 0.454 0.993
Br 2i 0.275 0.053 0.929
Br 2i 0.939 0.815 0.827
Er has 6 Br at 2.76–2.79 Å; Al has 4 Br at 2.30–2.32 Å; Pb has 6 Br at 2.86–3.40 Å.

The relaxation of ErAlPbBr8 on the coarser k-mesh, printed by the script:
step   energy/eV  volume/Å³  force/(eV/Å)  pressure/GPa  cycles
   1  -434.31261     717.47        0.2194         0.415      12
   2  -434.31264    731.911        0.2188          0.14      10
   3   -434.3299    724.461        0.0133         0.019      10

VASP's OSZICAR for ErAlPbBr8, on the final 4×4×2 k-mesh:
       N       E                     dE             d eps       ncg     rms          rms(c)
DAV:   1    -0.434632174823E+03   -0.43463E+03   -0.53956E+00  8080   0.121E+01    0.304E+00
DAV:   2    -0.434373232803E+03    0.25894E+00   -0.54830E-01  8624   0.464E+00    0.168E+00
DAV:   3    -0.434336714226E+03    0.36519E-01   -0.34899E-01  8640   0.269E+00    0.119E+00
DAV:   4    -0.434337341940E+03   -0.62771E-03   -0.41001E-02  7320   0.872E-01    0.109E+00
DAV:   5    -0.434346411446E+03   -0.90695E-02   -0.25393E-02  7168   0.760E-01    0.588E-01
DAV:   6    -0.434337156797E+03    0.92546E-02   -0.22137E-02  8312   0.669E-01    0.225E-01
DAV:   7    -0.434337319918E+03   -0.16312E-03   -0.23822E-03  7264   0.203E-01    0.260E-01
DAV:   8    -0.434337186563E+03    0.13336E-03   -0.32458E-04  8240   0.881E-02    0.208E-01
DAV:   9    -0.434337040521E+03    0.14604E-03   -0.33914E-04  8200   0.995E-02    0.559E-02
DAV:  10    -0.434337013669E+03    0.26852E-04   -0.54691E-04  8200   0.986E-02    0.937E-02
DAV:  11    -0.434337013629E+03    0.40258E-07   -0.96229E-05  6792   0.449E-02    0.757E-02
DAV:  12    -0.434337009310E+03    0.43186E-05   -0.29057E-06  3136   0.179E-02
   1 F= -.43433701E+03 E0= -.43433701E+03  d E =-.135255E-37

LiErBr4, as DFT relaxed it:
C2/c; a 12.604, b 7.947, c 6.849, α 90.0, β 90.3, γ 90.0
Li 4e 0.000 0.608 0.750
Er 4e 0.000 0.143 0.750
Br 8f 0.877 0.378 0.920
Br 8f 0.623 0.621 0.086
Li has 6 Br at 2.67–2.89 Å; Er has 6 Br at 2.69–2.84 Å.

The relaxation of LiErBr4 on the coarser k-mesh, printed by the script:
step   energy/eV  volume/Å³  force/(eV/Å)  pressure/GPa  cycles
   1  -203.91707    342.032          0.05         0.034       9
   2  -203.91196    348.915        0.0484        -0.304      10
   3  -203.92006    342.962        0.0032         0.008      10

VASP's OSZICAR for LiErBr4, on the final 4×4×4 k-mesh:
       N       E                     dE             d eps       ncg     rms          rms(c)
DAV:   1    -0.203915734921E+03   -0.20392E+03   -0.24118E+00  4688   0.101E+01    0.220E+00
DAV:   2    -0.203921458044E+03   -0.57231E-02   -0.78785E-02  4856   0.242E+00    0.147E+00
DAV:   3    -0.203920933624E+03    0.52442E-03   -0.26192E-02  4600   0.956E-01    0.239E-01
DAV:   4    -0.203920757419E+03    0.17621E-03   -0.29771E-03  4888   0.329E-01    0.899E-02
DAV:   5    -0.203920544308E+03    0.21311E-03   -0.63014E-04  4528   0.136E-01    0.224E-02
DAV:   6    -0.203920543503E+03    0.80534E-06   -0.12205E-04  4296   0.486E-02    0.129E-02
DAV:   7    -0.203920536190E+03    0.73135E-05   -0.42770E-06  2336   0.266E-02    0.484E-03
DAV:   8    -0.203920531641E+03    0.45486E-05   -0.23849E-06  2400   0.238E-02    0.293E-03
DAV:   9    -0.203920529095E+03    0.25463E-05   -0.17901E-06  2128   0.219E-02
   1 F= -.20392053E+03 E0= -.20392053E+03  d E =-.908164E-11

LiEr2Br7, as DFT relaxed it:
P-1; a 6.866, b 9.369, c 10.221, α 95.0, β 90.0, γ 111.4
Li 2i 0.722 0.941 0.059
Er 2i 0.147 0.794 0.205
Er 2i 0.429 0.359 0.642
Br 2i 0.889 0.932 0.826
Br 2i 0.453 0.073 0.677
Br 2i 0.824 0.490 0.757
Br 2i 0.025 0.212 0.547
Br 2i 0.318 0.792 0.966
Br 2i 0.737 0.640 0.109
Br 2i 0.581 0.355 0.393
Li has 6 Br at 2.65–2.95 Å; Er has 6 Br at 2.71–2.80 Å.

The relaxation of LiEr2Br7 on the coarser k-mesh, printed by the script:
step   energy/eV  volume/Å³  force/(eV/Å)  pressure/GPa  cycles
   1  -366.57064    614.393        0.0604        -0.134      19
   2  -366.56744     602.18        0.0614         0.154      11
   3  -366.58465    609.603        0.0111         0.022      10

VASP's OSZICAR for LiEr2Br7, on the final 4×3×3 k-mesh:
       N       E                     dE             d eps       ncg     rms          rms(c)
DAV:   1    -0.366729839895E+03   -0.36673E+03   -0.48121E+00  6664   0.138E+01    0.300E+00
DAV:   2    -0.366602159044E+03    0.12768E+00   -0.36432E-01  6592   0.430E+00    0.158E+00
DAV:   3    -0.366588207264E+03    0.13952E-01   -0.15993E-01  6808   0.178E+00    0.126E+00
DAV:   4    -0.366588898749E+03   -0.69149E-03   -0.16885E-02  6192   0.729E-01    0.121E+00
DAV:   5    -0.366593561713E+03   -0.46630E-02   -0.96024E-03  6768   0.446E-01    0.786E-01
DAV:   6    -0.366592747854E+03    0.81386E-03   -0.19117E-02  6816   0.662E-01    0.899E-01
DAV:   7    -0.366588813089E+03    0.39348E-02   -0.43540E-03  6872   0.329E-01    0.512E-01
DAV:   8    -0.366588608079E+03    0.20501E-03   -0.51410E-03  6152   0.203E-01    0.234E-01
DAV:   9    -0.366588767605E+03   -0.15953E-03   -0.26294E-04  5872   0.132E-01    0.262E-01
DAV:  10    -0.366588734138E+03    0.33467E-04   -0.30539E-05  4480   0.376E-02    0.190E-01
DAV:  11    -0.366588518418E+03    0.21572E-03   -0.43076E-04  6864   0.854E-02    0.829E-02
DAV:  12    -0.366588541812E+03   -0.23394E-04   -0.18814E-04  5616   0.481E-02    0.392E-02
DAV:  13    -0.366588547763E+03   -0.59507E-05   -0.39526E-06  3032   0.242E-02
   1 F= -.36658855E+03 E0= -.36658855E+03  d E =-.114620E-20

AlPb2Br7, as DFT relaxed it:
P-1; a 6.999, b 9.762, c 10.353, α 72.0, β 79.3, γ 83.8
Al 2i 0.730 0.780 0.419
Pb 2i 0.804 0.464 0.871
Pb 2i 0.564 0.906 0.820
Br 2i 0.361 0.827 0.106
Br 2i 0.205 0.439 0.619
Br 2i 0.400 0.833 0.471
Br 2i 0.407 0.622 0.841
Br 2i 0.881 0.703 0.970
Br 2i 0.882 0.782 0.601
Br 2i 0.848 0.967 0.227
Al has 4 Br at 2.28–2.33 Å; Pb has 7 Br at 2.93–3.50 Å.

The relaxation of AlPb2Br7 on the coarser k-mesh, printed by the script:
step   energy/eV  volume/Å³  force/(eV/Å)  pressure/GPa  cycles
   1  -441.26851    650.373        0.2035         0.768      10
   2  -441.27108    663.449        0.2188         0.492      11
   3  -441.30049    662.649        0.0497        -0.067      10
   4  -441.30542    658.441        0.0212        -0.005      10
   5  -441.30646    660.019        0.0042         0.009      11

VASP's OSZICAR for AlPb2Br7, on the final 4×3×3 k-mesh:
       N       E                     dE             d eps       ncg     rms          rms(c)
DAV:   1    -0.441382884401E+03   -0.44138E+03   -0.31692E+00  5088   0.108E+01    0.207E+00
DAV:   2    -0.441326024941E+03    0.56859E-01   -0.36467E-01  6912   0.342E+00    0.163E+00
DAV:   3    -0.441307632274E+03    0.18393E-01   -0.14841E-01  6216   0.157E+00    0.583E-01
DAV:   4    -0.441308157665E+03   -0.52539E-03   -0.39633E-02  6360   0.731E-01    0.513E-01
DAV:   5    -0.441308419703E+03   -0.26204E-03   -0.36702E-03  5776   0.349E-01    0.158E-01
DAV:   6    -0.441308302769E+03    0.11693E-03   -0.53985E-04  6480   0.193E-01    0.988E-02
DAV:   7    -0.441308320934E+03   -0.18165E-04   -0.86487E-05  6392   0.486E-02    0.530E-02
DAV:   8    -0.441308336268E+03   -0.15334E-04   -0.24022E-06  3040   0.162E-02    0.184E-02
DAV:   9    -0.441308346164E+03   -0.98966E-05   -0.39120E-06  2632   0.174E-02    0.351E-03
DAV:  10    -0.441308345688E+03    0.47640E-06   -0.30959E-06  2584   0.162E-02
   1 F= -.44130835E+03 E0= -.44130835E+03  d E =-.754985E-54

ErPb2Br7, as DFT relaxed it:
C2/m; a 13.276, b 4.143, c 12.366, α 90.0, β 108.4, γ 90.0
Er 2d 0.000 0.500 0.500
Pb 4i 0.902 0.000 0.127
Br 2b 0.000 0.500 0.000
Br 4i 0.741 0.500 0.129
Br 4i 0.144 0.000 0.589
Br 4i 0.054 0.500 0.305
Er has 6 Br at 2.73–2.80 Å; Pb has 7 Br at 2.98–3.22 Å (and the next at 3.74).

The relaxation of ErPb2Br7 on the coarser k-mesh, printed by the script:
step   energy/eV  volume/Å³  force/(eV/Å)  pressure/GPa  cycles
   1  -250.99069    316.958          0.14         0.657      12
   2  -250.99688    323.328        0.1312         0.286      10
   3  -251.00554    322.695        0.0112         0.031      10

VASP's OSZICAR for ErPb2Br7, on the final 6×4×2 k-mesh:
       N       E                     dE             d eps       ncg     rms          rms(c)
DAV:   1    -0.251032047988E+03   -0.25103E+03   -0.18590E+00  4440   0.125E+01    0.138E+00
DAV:   2    -0.251012858858E+03    0.19189E-01   -0.11893E-01  5212   0.281E+00    0.821E-01
DAV:   3    -0.251008378930E+03    0.44799E-02   -0.39895E-02  5112   0.116E+00    0.412E-01
DAV:   4    -0.251008743841E+03   -0.36491E-03   -0.47016E-03  5180   0.535E-01    0.159E-01
DAV:   5    -0.251008705948E+03    0.37894E-04   -0.66641E-04  4648   0.187E-01    0.381E-02
DAV:   6    -0.251008693732E+03    0.12216E-04   -0.15690E-04  5376   0.977E-02    0.151E-02
DAV:   7    -0.251008695109E+03   -0.13777E-05   -0.26149E-05  3816   0.263E-02
   1 F= -.25100870E+03 E0= -.25100870E+03  d E =-.948991E-24

ErPbBr5, as DFT relaxed it:
P21/c; a 9.754, b 7.502, c 14.975, α 90.0, β 118.5, γ 90.0
Er 4e 0.805 0.148 0.442
Pb 4e 0.575 0.265 0.122
Br 4e 0.103 0.320 0.102
Br 4e 0.281 0.061 0.436
Br 4e 0.494 0.911 0.713
Br 4e 0.876 0.193 0.807
Br 4e 0.710 0.443 0.508
Er has 6 Br at 2.72–2.82 Å; Pb has 7 Br at 2.94–3.49 Å.

The relaxation of ErPbBr5 on the coarser k-mesh, printed by the script:
step   energy/eV  volume/Å³  force/(eV/Å)  pressure/GPa  cycles
   1  -664.43064    956.204         0.173         0.357       8
   2  -664.42844    975.453        0.1617         0.076      11
   3  -664.46137    962.955        0.0193         0.049      12

VASP's OSZICAR for ErPbBr5, on the final 3×3×2 k-mesh:
       N       E                     dE             d eps       ncg     rms          rms(c)
DAV:   1    -0.664469232617E+03   -0.66447E+03   -0.49730E+00  3888   0.132E+01    0.214E+00
DAV:   2    -0.664471105978E+03   -0.18734E-02   -0.40057E-01  4928   0.436E+00    0.141E+00
DAV:   3    -0.664466462046E+03    0.46439E-02   -0.77863E-02  4752   0.156E+00    0.674E-01
DAV:   4    -0.664467234174E+03   -0.77213E-03   -0.90794E-03  4814   0.645E-01    0.279E-01
DAV:   5    -0.664467481885E+03   -0.24771E-03   -0.14625E-03  4928   0.206E-01    0.794E-02
DAV:   6    -0.664467448984E+03    0.32900E-04   -0.24470E-04  4358   0.115E-01    0.339E-02
DAV:   7    -0.664467453224E+03   -0.42396E-05   -0.29631E-05  2238   0.375E-02
   1 F= -.66446745E+03 E0= -.66446745E+03  d E =-.301761-103
